# Thermodynamic integration for F3-1: KH2Pb2AuO4

Its self-consistent runs, the preliminary ones and those for corrections included. Energies and band edges depend on the cutoff and k-points, and different programs and functionals share no zero
| Program | Functional | Cutoff (eV) | Cell | Å³/atom | k-points | Energy (eV) | Pressure (GPa) | Largest force (eV/Å) |
| --- | --- | --- | --- | --- | --- | --- | --- | --- |
| VASP | r2scan+rvv10 | 600 | K4Pb8Au4O16H8 | 15.988 | 8 | −838.96876 | 0.008 | 0.0402 |
| VASP | r2scan+rvv10 | 600 | K8Pb16Au8O32H16 | 17.600 | 2 | −1650.22043 | 1.679 | 5.1509 |
| VASP | r2scan+rvv10 | 600 | K8Pb16Au8O32H16 | 19.044 | 2 | −1655.53875 | −1.702 | 6.5774 |
| VASP | r2scan+rvv10 | 600 | K8Pb16Au8O32H16 | 18.633 | 4 | −1638.73115 | −0.553 | 5.2511 |
| VASP | r2scan+rvv10 | 600 | K8Pb16Au8O32H16 | 16.456 | 3 | −1674.45752 | −0.663 | 3.2935 |
| VASP | r2scan+rvv10 | 600 | K8Pb16Au8O32H16 | 22.861 | 2 | −1633.96619 | −2.679 | 6.6107 |
| VASP | r2scan+rvv10 | 600 | K8Pb16Au8O32H16 | 18.577 | 2 | −1641.62051 | 0.029 | 8.7710 |
| VASP | r2scan+rvv10 | 600 | K8Pb16Au8O32H16 | 17.970 | 4 | −1662.90510 | −0.165 | 4.9095 |
| VASP | r2scan+rvv10 | 600 | K8Pb16Au8O32H16 | 16.926 | 3 | −1666.03927 | −0.059 | 3.7743 |
| VASP | r2scan+rvv10 | 600 | K8Pb16Au8O32H16 | 21.145 | 2 | −1643.68580 | −2.760 | 4.1229 |
| VASP | r2scan+rvv10 | 600 | K8Pb16Au8O32H16 | 17.325 | 2 | −1668.97040 | −0.787 | 2.7246 |
| VASP | r2scan+rvv10 | 600 | K8Pb16Au8O32H16 | 16.499 | 4 | −1672.88702 | −0.407 | 3.0286 |
| VASP | r2scan+rvv10 | 600 | K8Pb16Au8O32H16 | 16.627 | 3 | −1671.07125 | 0.035 | 2.9397 |
| VASP | r2scan+rvv10 | 600 | K8Pb16Au8O32H16 | 21.189 | 2 | −1636.80338 | −1.011 | 6.5790 |
